# Powder patterns and thermal motion: NaZn6Cu6Ag5I24, polymorph S892

DFT here is VASP in r²SCAN+rVV10.

The nominal charges in NaZn6Cu6Ag5I24 are Na +1, Zn +2, Cu +1, Ag +1 and I -1.

Conventional cell of polymorph S892 at 300 K, from DFT's static cell and the learned potential's expansion by zero-point and thermal motion together
| Space group | a (Å) | b | c | α (°) | β | γ |
| --- | --- | --- | --- | --- | --- | --- |
| P1 | 8.932 | 10.256 | 16.078 | 106.2 | 90.3 | 90.5 |

Its highest X-ray peaks from 2θ = 3.1° to 70°, simulated for a wavelength of 1.5406 Å and lines 0.12° wide, each given by the reflection that adds the most at its top, and how far the learned potential's own cell would shift that
| h k l | d (Å) | 2θ (°) | Peak's height (highest = 100) | Shift in 2θ (°) |
| --- | --- | --- | --- | --- |
| −2 1 1 | 3.844 | 23.12 | 48 | 0.16 |
| 2 1 1 | 3.807 | 23.35 | 47 | 0.16 |
| 0 2 2 | 3.708 | 23.98 | 56 | −0.06 |
| 0 2 −4 | 3.558 | 25.00 | 100 | 0.03 |
| 2 −2 1 | 3.379 | 26.35 | 56 | 0.13 |
| 2 2 −1 | 3.354 | 26.56 | 50 | 0.11 |

Mean square displacements in S892 at 300 K, in the learned potential (Å²)
| Na | Cu | Zn | Ag | I |
| --- | --- | --- | --- | --- |
| 0.0393 | 0.0336 | 0.0248 | 0.0417 | 0.0253 |

Limits and warnings
Texture, absorption, anomalous scattering and diffuse scattering are left out.
In S892 49% of the rms force at 600 K isn't harmonic, so its values at that temperature and above are rough.
For Cu in S892 50% of the rms force isn't harmonic at 300 K, so that element's motion is rough from there.
No separate long-range electric term is added to the phonons, so the splitting of longitudinal from transverse optical modes is missing at Γ and rough near it.
